# A pull to the peak of the stress for S64: NaLi6Cr8CuO28

Its self-consistent runs, the preliminary ones and those for corrections included. Energies and band edges depend on the cutoff and k-points, and different programs and functionals share no zero. A gap that is reported also takes in k-points off these meshes
| Program | Functional | Cutoff (eV) | Cell | Å³/atom | k-points | Energy (eV) | Band edges on its mesh (eV) | Pressure (GPa) | Largest force (eV/Å) |
| --- | --- | --- | --- | --- | --- | --- | --- | --- | --- |
| Our DFT code | r2scan+rvv10 | 500 | Na1Li6Cu1Cr8O28 | 12.778 | 19 | −52326.89354 | 4.0496 4.9763 | 0.011 | 0.0092 |
| Our DFT code | r2scan+rvv10 | 500 | Na1Li6Cu1Cr8O28 | 12.778 | 52 | −52326.89353 | 4.0542 4.9703 | 0.011 | 0.0092 |
| Our DFT code | r2scan+rvv10 | 500 | Na1Li6Cu1Cr8O28 | 12.778 | 38 | −52326.89354 | 4.0542 4.9703 | 0.011 | 0.0092 |
| Our DFT code | r2scan+rvv10 | 500 | Na1Li6Cu1Cr8O28 | 12.834 | 37 | −52326.88559 | 4.0119 4.9373 | −0.011 | 0.0021 |
| Our DFT code | r2scan+rvv10 | 500 | Na1Li6Cu1Cr8O28 | 12.962 | 37 | −52326.87803 | 3.9174 4.8441 | −0.422 | 0.0022 |
| Our DFT code | r2scan+rvv10 | 500 | Na1Li6Cu1Cr8O28 | 12.962 | 37 | −52326.87651 | 3.9084 4.8499 | −0.434 | 0.0007 |
| Our DFT code | r2scan+rvv10 | 500 | Na1Li6Cu1Cr8O28 | 12.833 | 37 | −52326.87537 | 4.0049 4.9412 | 0.009 | 0.0011 |
| Our DFT code | r2scan+rvv10 | 500 | Na1Li6Cu1Cr8O28 | 12.833 | 37 | −52326.87980 | 4.0080 4.9405 | −0.127 | 0.0012 |
| Our DFT code | r2scan+rvv10 | 500 | Na1Li6Cu1Cr8O28 | 12.833 | 37 | −52326.87969 | 4.0061 4.9375 | 0.010 | 0.0023 |
| Our DFT code | r2scan+rvv10 | 500 | Na1Li6Cu1Cr8O28 | 12.873 | 37 | −52326.88644 | 3.9827 4.9093 | −0.140 | 0.0016 |
| Our DFT code | r2scan+rvv10 | 500 | Na1Li6Cu1Cr8O28 | 12.871 | 37 | −52326.88643 | 3.9836 4.9103 | −0.135 | 0.0008 |
| Our DFT code | r2scan+rvv10 | 500 | Na1Li6Cu1Cr8O28 | 13.148 | 37 | −52326.78842 | 3.7877 4.7271 | −0.509 | 0.0014 |
| Our DFT code | r2scan+rvv10 | 500 | Na1Li6Cu1Cr8O28 | 13.136 | 37 | −52326.78851 | 3.7961 4.7355 | −0.463 | 0.0016 |
| Our DFT code | r2scan+rvv10 | 500 | Na1Li6Cu1Cr8O28 | 13.479 | 37 | −52326.52093 | 3.5755 4.5242 | −0.998 | 0.0010 |
| Our DFT code | r2scan+rvv10 | 500 | Na1Li6Cu1Cr8O28 | 13.427 | 37 | −52326.52285 | 3.6124 4.5582 | −0.829 | 0.0007 |
| Our DFT code | r2scan+rvv10 | 500 | Na1Li6Cu1Cr8O28 | 13.420 | 37 | −52326.52295 | 3.6170 4.5627 | −0.804 | 0.0013 |
| Our DFT code | r2scan+rvv10 | 500 | Na1Li6Cu1Cr8O28 | 13.690 | 37 | −52326.12690 | 3.4672 4.4070 | −1.419 | 0.0011 |
| Our DFT code | r2scan+rvv10 | 500 | Na1Li6Cu1Cr8O28 | 13.600 | 37 | −52326.13200 | 3.5285 4.4663 | −1.187 | 0.0010 |
| Our DFT code | r2scan+rvv10 | 500 | Na1Li6Cu1Cr8O28 | 13.582 | 37 | −52326.13233 | 3.5407 4.4776 | −1.137 | 0.0009 |
| Our DFT code | r2scan+rvv10 | 500 | Na1Li6Cu1Cr8O28 | 13.724 | 37 | −52325.67148 | 3.5462 4.4061 | −1.319 | 0.0108 |
| Our DFT code | r2scan+rvv10 | 500 | Na1Li6Cu1Cr8O28 | 13.691 | 37 | −52325.68155 | 3.5701 4.4307 | −1.213 | 0.0089 |
| Our DFT code | r2scan+rvv10 | 500 | Na1Li6Cu1Cr8O28 | 13.649 | 37 | −52325.68883 | 3.5975 4.4641 | −1.060 | 0.0036 |
| Our DFT code | r2scan+rvv10 | 500 | Na1Li6Cu1Cr8O28 | 13.648 | 37 | −52325.68889 | 3.5976 4.4642 | −1.074 | 0.0035 |
| Our DFT code | r2scan+rvv10 | 500 | Na1Li6Cu1Cr8O28 | 13.504 | 37 | −52326.34297 | 3.5741 4.5179 | −0.935 | 0.0010 |
| Our DFT code | r2scan+rvv10 | 500 | Na1Li6Cu1Cr8O28 | 13.513 | 37 | −52326.34302 | 3.5681 4.5120 | −0.963 | 0.0019 |
| Our DFT code | r2scan+rvv10 | 500 | Na1Li6Cu1Cr8O28 | 13.619 | 37 | −52325.89680 | 3.6011 4.4604 | −1.102 | 0.0085 |
| Our DFT code | r2scan+rvv10 | 500 | Na1Li6Cu1Cr8O28 | 13.602 | 37 | −52325.89734 | 3.6125 4.4717 | −1.062 | 0.0045 |
| Our DFT code | r2scan+rvv10 | 500 | Na1Li6Cu1Cr8O28 | 13.548 | 37 | −52326.24155 | 3.5527 4.4942 | −1.041 | 0.0023 |
| Our DFT code | r2scan+rvv10 | 500 | Na1Li6Cu1Cr8O28 | 13.593 | 37 | −52326.01402 | 3.5546 4.4763 | −1.168 | 0.0036 |
| Our DFT code | r2scan+rvv10 | 500 | Na1Li6Cu1Cr8O28 | 13.603 | 37 | −52326.01512 | 3.5450 4.4700 | −1.205 | 0.0095 |
